# A pull to the peak of the stress for F1-1: MgHg2B12O21

Its self-consistent runs, the preliminary ones and those for corrections included. Energies and band edges depend on the cutoff and k-points, and different programs and functionals share no zero. A gap that is reported also takes in k-points off these meshes
| Program | Functional | Cutoff (eV) | Cell | Å³/atom | k-points | Energy (eV) | Band edges on its mesh (eV) | Pressure (GPa) | Largest force (eV/Å) |
| --- | --- | --- | --- | --- | --- | --- | --- | --- | --- |
| Our DFT code | r2scan+rvv10 | 500 | Mg1Hg2B12O21 | 10.572 | 19 | −43415.85141 | 4.0962 6.8388 | −0.004 | 0.0048 |
| Our DFT code | r2scan+rvv10 | 500 | Mg1Hg2B12O21 | 10.572 | 58 | −43415.85138 | 4.0962 6.8389 | −0.003 | 0.0045 |
| Our DFT code | r2scan+rvv10 | 500 | Mg1Hg2B12O21 | 10.618 | 23 | −43415.84098 | 4.0079 6.7581 | −0.212 | 0.0022 |
| Our DFT code | r2scan+rvv10 | 500 | Mg1Hg2B12O21 | 10.724 | 23 | −43415.83208 | 3.8998 6.6412 | −0.819 | 0.0016 |
| Our DFT code | r2scan+rvv10 | 500 | Mg1Hg2B12O21 | 10.724 | 23 | −43415.82925 | 3.8839 6.5980 | −0.915 | 0.0015 |
| Our DFT code | r2scan+rvv10 | 500 | Mg1Hg2B12O21 | 10.617 | 23 | −43415.81883 | 4.0153 6.7552 | 0.042 | 0.0015 |
| Our DFT code | r2scan+rvv10 | 500 | Mg1Hg2B12O21 | 10.617 | 23 | −43415.84207 | 4.0112 6.7927 | 0.055 | 0.0020 |
| Our DFT code | r2scan+rvv10 | 500 | Mg1Hg2B12O21 | 10.617 | 23 | −43415.83456 | 3.9983 6.7506 | −0.053 | 0.0014 |
| Our DFT code | r2scan+rvv10 | 500 | Mg1Hg2B12O21 | 10.616 | 23 | −43415.84517 | 4.0098 6.7804 | −0.170 | 0.0011 |
| Our DFT code | r2scan+rvv10 | 500 | Mg1Hg2B12O21 | 10.618 | 23 | −43415.84520 | 4.0072 6.7766 | −0.168 | 0.0020 |
| Our DFT code | r2scan+rvv10 | 500 | Mg1Hg2B12O21 | 10.749 | 23 | −43415.77069 | 3.7681 6.5974 | −0.737 | 0.0011 |
| Our DFT code | r2scan+rvv10 | 500 | Mg1Hg2B12O21 | 10.734 | 23 | −43415.77436 | 3.7780 6.6181 | −0.562 | 0.0012 |
| Our DFT code | r2scan+rvv10 | 500 | Mg1Hg2B12O21 | 10.717 | 23 | −43415.77493 | 3.7945 6.6416 | −0.479 | 0.0012 |
| Our DFT code | r2scan+rvv10 | 500 | Mg1Hg2B12O21 | 10.713 | 23 | −43415.77495 | 3.7989 6.6466 | −0.464 | 0.0013 |
| Our DFT code | r2scan+rvv10 | 500 | Mg1Hg2B12O21 | 10.663 | 23 | −43415.82850 | 3.9208 6.7148 | −0.342 | 0.0009 |
| Our DFT code | r2scan+rvv10 | 500 | Mg1Hg2B12O21 | 10.660 | 23 | −43415.82861 | 3.9233 6.7201 | −0.303 | 0.0013 |
| Our DFT code | r2scan+rvv10 | 500 | Mg1Hg2B12O21 | 10.700 | 23 | −43415.80418 | 3.8456 6.6651 | −0.459 | 0.0010 |
| Our DFT code | r2scan+rvv10 | 500 | Mg1Hg2B12O21 | 10.693 | 23 | −43415.80442 | 3.8517 6.6749 | −0.405 | 0.0016 |
| Our DFT code | r2scan+rvv10 | 500 | Mg1Hg2B12O21 | 10.691 | 23 | −43415.80443 | 3.8537 6.6775 | −0.393 | 0.0015 |
| Our DFT code | r2scan+rvv10 | 500 | Mg1Hg2B12O21 | 10.720 | 23 | −43415.77476 | 3.7931 6.6380 | −0.522 | 0.0017 |
| Our DFT code | r2scan+rvv10 | 500 | Mg1Hg2B12O21 | 10.712 | 23 | −43415.77494 | 3.7995 6.6471 | −0.467 | 0.0017 |
| Our DFT code | r2scan+rvv10 | 500 | Mg1Hg2B12O21 | 10.713 | 23 | −43415.77495 | 3.7989 6.6464 | −0.466 | 0.0012 |
| Our DFT code | r2scan+rvv10 | 500 | Mg1Hg2B12O21 | 10.731 | 23 | −43415.74108 | 3.7514 6.6206 | −0.580 | 0.0014 |
| Our DFT code | r2scan+rvv10 | 500 | Mg1Hg2B12O21 | 10.724 | 23 | −43415.74124 | 3.7573 6.6277 | −0.535 | 0.0022 |
| Our DFT code | r2scan+rvv10 | 500 | Mg1Hg2B12O21 | 10.733 | 23 | −43415.70333 | 3.7237 6.6138 | −0.651 | 0.0011 |
| Our DFT code | r2scan+rvv10 | 500 | Mg1Hg2B12O21 | 10.725 | 23 | −43415.70361 | 3.7308 6.6225 | −0.603 | 0.0021 |
| Our DFT code | r2scan+rvv10 | 500 | Mg1Hg2B12O21 | 10.723 | 23 | −43415.66099 | 3.7135 6.6241 | −0.711 | 0.0012 |
| Our DFT code | r2scan+rvv10 | 500 | Mg1Hg2B12O21 | 10.726 | 23 | −43415.66104 | 3.7090 6.6177 | −0.701 | 0.0018 |
| Our DFT code | r2scan+rvv10 | 500 | Mg1Hg2B12O21 | 10.724 | 23 | −43415.61130 | 3.7003 6.6196 | −0.804 | 0.0022 |
| Our DFT code | r2scan+rvv10 | 500 | Mg1Hg2B12O21 | 10.738 | 23 | −43415.61134 | 3.6837 6.5990 | −0.829 | 0.0011 |
| Our DFT code | r2scan+rvv10 | 500 | Mg1Hg2B12O21 | 10.747 | 23 | −43415.55250 | 3.6621 6.5842 | −0.942 | 0.0021 |
| Our DFT code | r2scan+rvv10 | 500 | Mg1Hg2B12O21 | 10.776 | 23 | −43415.55263 | 3.6286 6.5439 | −0.999 | 0.0017 |
| Our DFT code | r2scan+rvv10 | 500 | Mg1Hg2B12O21 | 10.812 | 23 | −43415.48405 | 3.5770 6.4900 | −1.149 | 0.0014 |
| Our DFT code | r2scan+rvv10 | 500 | Mg1Hg2B12O21 | 10.846 | 23 | −43415.40553 | 3.5283 6.4368 | −1.277 | 0.0073 |
| Our DFT code | r2scan+rvv10 | 500 | Mg1Hg2B12O21 | 10.866 | 23 | −43415.40553 | 3.5062 6.4114 | −1.312 | 0.0078 |
| Our DFT code | r2scan+rvv10 | 500 | Mg1Hg2B12O21 | 10.918 | 23 | −43415.31792 | 3.4403 6.3332 | −1.457 | 0.0043 |
| Our DFT code | r2scan+rvv10 | 500 | Mg1Hg2B12O21 | 11.110 | 23 | −43414.90495 | 3.2317 6.0173 | −1.657 | 0.0090 |
| Our DFT code | r2scan+rvv10 | 500 | Mg1Hg2B12O21 | 11.139 | 23 | −43414.92456 | 3.2042 5.9713 | −1.820 | 0.0064 |
| Our DFT code | r2scan+rvv10 | 500 | Mg1Hg2B12O21 | 11.087 | 23 | −43414.99439 | 3.2430 6.0309 | −2.192 | 0.0123 |
| Our DFT code | r2scan+rvv10 | 500 | Mg1Hg2B12O21 | 10.994 | 23 | −43415.04989 | 3.3719 6.2281 | −2.424 | 0.0037 |
| Our DFT code | r2scan+rvv10 | 500 | Mg1Hg2B12O21 | 11.010 | 23 | −43415.04626 | 3.3290 6.1646 | −2.211 | 0.0039 |
| Our DFT code | r2scan+rvv10 | 500 | Mg1Hg2B12O21 | 10.951 | 23 | −43415.07113 | 3.4052 6.2311 | −1.981 | 0.0091 |
| Our DFT code | r2scan+rvv10 | 500 | Mg1Hg2B12O21 | 10.682 | 23 | −43415.13979 | 3.7799 6.6023 | −1.039 | 0.0070 |
| Our DFT code | r2scan+rvv10 | 500 | Mg1Hg2B12O21 | 10.619 | 23 | −43415.14380 | 3.8693 6.7017 | −0.864 | 0.0080 |
| Our DFT code | r2scan+rvv10 | 500 | Mg1Hg2B12O21 | 10.597 | 23 | −43415.14468 | 3.8998 6.7337 | −0.849 | 0.0088 |
| Our DFT code | r2scan+rvv10 | 500 | Mg1Hg2B12O21 | 10.596 | 23 | −43415.14463 | 3.9038 6.7381 | −0.860 | 0.0086 |
| Our DFT code | r2scan+rvv10 | 500 | Mg1Hg2B12O21 | 10.892 | 23 | −43415.36279 | 3.4735 6.3716 | −1.389 | 0.0086 |
| Our DFT code | r2scan+rvv10 | 500 | Mg1Hg2B12O21 | 11.018 | 23 | −43415.12070 | 3.3234 6.1784 | −1.614 | 0.0113 |
| Our DFT code | r2scan+rvv10 | 500 | Mg1Hg2B12O21 | 11.036 | 23 | −43415.12452 | 3.3060 6.1538 | −1.659 | 0.0082 |
| Our DFT code | r2scan+rvv10 | 500 | Mg1Hg2B12O21 | 11.030 | 23 | −43415.13215 | 3.3129 6.1557 | −1.642 | 0.0062 |
| Our DFT code | r2scan+rvv10 | 500 | Mg1Hg2B12O21 | 10.954 | 23 | −43415.16441 | 3.3929 6.2527 | −1.529 | 0.0055 |
| Our DFT code | r2scan+rvv10 | 500 | Mg1Hg2B12O21 | 10.853 | 23 | −43415.20151 | 3.5382 6.4549 | −1.612 | 0.0048 |
| Our DFT code | r2scan+rvv10 | 500 | Mg1Hg2B12O21 | 10.842 | 23 | −43415.21420 | 3.5439 6.4319 | −1.349 | 0.0055 |
| Our DFT code | r2scan+rvv10 | 500 | Mg1Hg2B12O21 | 10.652 | 23 | −43415.24342 | 3.8296 6.6879 | −0.585 | 0.0073 |
| Our DFT code | r2scan+rvv10 | 500 | Mg1Hg2B12O21 | 10.716 | 23 | −43415.24157 | 3.7296 6.5955 | −0.890 | 0.0116 |
| Our DFT code | r2scan+rvv10 | 500 | Mg1Hg2B12O21 | 10.690 | 23 | −43415.24467 | 3.7705 6.6372 | −0.843 | 0.0062 |
| Our DFT code | r2scan+rvv10 | 500 | Mg1Hg2B12O21 | 10.676 | 23 | −43415.24514 | 3.7886 6.6568 | −0.797 | 0.0098 |
| Our DFT code | r2scan+rvv10 | 500 | Mg1Hg2B12O21 | 10.969 | 23 | −43415.22251 | 3.3783 6.2548 | −1.555 | 0.0071 |
| Our DFT code | r2scan+rvv10 | 500 | Mg1Hg2B12O21 | 10.977 | 23 | −43415.22365 | 3.3704 6.2452 | −1.581 | 0.0106 |
